# Carrier masses: AlAsXeO5, polymorph S6

The nominal charges in AlAsXeO5 are Al +3, As +5, Xe +2 and O -2.

Band edges (VASP, r²SCAN without spin–orbit coupling; interpolated by BoltzTraP2)
| State | Share that it stands for at 300 K | k-points | Valence top (eV) | Conduction bottom (eV) | Gap (eV) | Fit's miss at held-out points (meV) |
| --- | --- | --- | --- | --- | --- | --- |
| S6 | 1.00 | 36 | −1.943 | 0.447 | 2.390 | 2.0 |

Spins
No Hubbard term is added. The moments were started opposed, as in the lowest of the calculated orders, and the cell ended with 0.0 μB. That state is kept at every temperature.

Effective masses at 300 K and a net doping of 10¹⁷ per cm³, in mₑ (BoltzTraP2; the conductivity mass is the harmonic mean of three perpendicular axes; k and [u v w], a lattice direction within 8°, refer to the cell that was run, which may be oblique and unlike the conventional one, and directions in round brackets are Cartesian in its frame; ± is the largest change with a tenth of the k-points left out)
| State | Carriers | Edge at k | Valleys there, with spin | Band's width (eV) | Conductivity mass | Lightest | Heaviest | Density-of-states mass |
| --- | --- | --- | --- | --- | --- | --- | --- | --- |
| S6 | holes | (0.125, 0.5, 0), in a valley that is flat to 2 meV as far as (0, 0.5, 0) | 1 | 0.02 | over 30 | over 30 along [−1 2 0] | over 30 along [0 0 1] | flat |
| S6 | electrons | (0.5, 0.5, 0.5) | 3 | 0.02 | over 30 | over 30 along [1 0 0] | over 30 along [0 0 1] | flat |

The undoped crystal, with the gap for atoms at rest as these bands have it
| State | T (K) | Gap (eV) | N_c (per cm³) | N_v (per cm³) | Carriers of each kind (per cm³) |
| --- | --- | --- | --- | --- | --- |
| S6 | 300 | 2.39 | 2.5×10²¹ | 2.5×10²¹ | 21 |
| S6 | 600 | 2.39 | 3.7×10²¹ | 4.0×10²¹ | 3.5×10¹¹ |
| S6 | 900 | 2.39 | 4.3×10²¹ | 5.2×10²¹ | 9.6×10¹⁴ |

No mobility from the Boltzmann equation
For holes and electrons: Moments that heat has disordered would scatter the carriers and change their bands, which this calculation leaves out.

Wall time and hardware
VASP, r²SCAN, the density and the bands at 36 k-points, with their fit; 64 atoms; 10062 s on 60 CPUs (Intel Xeon)
BoltzTraP2, four fits of the bands with their transport sums; 64 atoms; 28 s on 4 CPUs (AMD EPYC)
BoltzTraP2, one fit with the sums for the Hall factor; 64 atoms; 35 s on 16 CPUs (Intel Xeon @ 2.80GHz)
